# Thermal conductivity of the lattice: RbMgAuBr4, polymorph S1

The nominal charges in RbMgAuBr4 are Rb +1, Mg +2, Au +1 and Br -1.

Thermal conductivity of the lattice of polymorph S1, from three-phonon and isotope scattering in the learned potential (phono3py, relaxation times, with the terms between branches)
| T (K) | Mean over directions (W/(m K)) | Share from coherence between branches |
| --- | --- | --- |
| 100 | 0.440 | 28% |
| 200 | 0.328 | 51% |
| 300 | 0.294 | 64% |
| 600 | 0.260 | 79% |
| 900 | 0.247 | 86% |

At 300 K, in W/(m K)
| Mean | Error bar | Along a | Along b | Along c | Mean with 30 nm grains |
| --- | --- | --- | --- | --- | --- |
| 0.29 | ±0.03 | 0.299 | 0.355 | 0.221 | 0.274 |

Sources of the error bar of S1, added in quadrature
| Source | Arithmetic | Change (W/(m K)) |
| --- | --- | --- |
| Mesh, carried on to an endless one | (0.294 − 0.286)/(∛(192/90) − 1) | 0.028 |
| Range of the constants | 0.289 − 0.286 | 0.003 |

Diffusivity κ/C and effusivity √(κC) of S1, from the mean conductivity and the harmonic heat capacity
| T (K) | κ (W/(m K)) | C (MJ/(m³ K)) | Diffusivity (mm²/s) | Effusivity (W √s/(m² K)) |
| --- | --- | --- | --- | --- |
| 100 | 0.440 | 1.10 | 0.402 | 690 |
| 300 | 0.294 | 1.35 | 0.218 | 630 |
| 600 | 0.260 | 1.38 | 0.189 | 600 |

The modes of S1 at 300 K, with medians weighted by the heat carried as particles
| Median frequency (THz) | Speed (km/s) | Lifetime (ps) | Mean free path (nm) |
| --- | --- | --- | --- |
| 0.5 | 0.89 | 5.1 | 4.4 |

Anharmonicity of S1
| T (K) | Width ÷ frequency, capped at 100%, mean by heat capacity | Heat capacity in overdamped modes | Anharmonic share of the rms force |
| --- | --- | --- | --- |
| 100 | 2.0% | 0.0% | 21% |
| 300 | 6.0% | 0.0% | 33% |
| 600 | 11.9% | 0.0% | 48% |

Limits and warnings
The bar is the mean's alone, and covers the mesh and the range of the third-order constants, but those constants weren't tested against DFT for S1. It doesn't cover the harmonic supercell's size, four-phonon scattering, the shift of frequencies with temperature or defects, which may matter more.
A screw axis or glide plane pairs bands on the zone's faces. Where the mesh has points there, their heat can be counted as coherence, so that share may be too high and the particle part too low. The total is hardly affected, but the figures for grains and free paths rest on the particle part.
In S1 48% of the rms force at 600 K isn't harmonic, so its values at that temperature and above are rough.
For Rb in S1 42% of the rms force isn't harmonic at 300 K, so that element's motion is rough from there.
No separate long-range electric term is added to the phonons, so the splitting of longitudinal from transverse optical modes is missing at Γ and rough near it.
The values are for a perfect crystal, and assume that the phase survives at each temperature.

Wall time and hardware
The test of anharmonicity, the third-order constants and phono3py's three runs, in the learned potential, for S1 (28 atoms in the cell): 414 s on one H100 and 20 CPU cores, both shared with up to five other calculations.


